# Carrier masses: Sr4Cu8Si5Se3O24, polymorph F2

The nominal charges in Sr4Cu8Si5Se3O24 are Sr +2, Cu +1, Si +4, Se +4 and O -2.

Band edges (VASP, r²SCAN without spin–orbit coupling; interpolated by BoltzTraP2)
| State | Share that it stands for at 300 K | k-points | Valence top (eV) | Conduction bottom (eV) | Gap (eV) | Fit's miss at held-out points (meV) |
| --- | --- | --- | --- | --- | --- | --- |
| F2-1 | 1.00 | 76 | 4.126 | 5.818 | 1.692 | 0.1 |

Effective masses at 300 K and a net doping of 10¹⁷ per cm³, in mₑ (BoltzTraP2; the conductivity mass is the harmonic mean of three perpendicular axes; k and [u v w], a lattice direction within 8°, refer to the cell that was run, which may be oblique and unlike the conventional one, and directions in round brackets are Cartesian in its frame; ± is the largest change with a tenth of the k-points left out)
| State | Carriers | Edge's character in the run that relaxed the cell | Edge at k | Valleys there, with spin | Band's width (eV) | Conductivity mass | Lightest | Heaviest | Density-of-states mass |
| --- | --- | --- | --- | --- | --- | --- | --- | --- | --- |
| F2-1 | holes | Cu d 81%, O p 14% | (0, 0.5, 0) | 2 | 0.04 | over 30 | over 30 along [−1 2 0] | over 30 along [0 −1 2] | flat |
| F2-1 | electrons | Cu d 37%, O p 24%, Cu s 13%, Cu p 10% | (0, 0.5, 0.5) | 2 | 0.11 | 15.2 ± 0.1 | 7.3 along (0.92, −0.38, 0.00) | over 30 along [0 −1 2] | 8.6 |

The undoped crystal, with the gap for atoms at rest widened by 2.27 eV, as the dielectric-dependent hybrid of r²SCAN widens it
| State | T (K) | Gap (eV) | N_c (per cm³) | N_v (per cm³) | Carriers of each kind (per cm³) |
| --- | --- | --- | --- | --- | --- |
| F2-1 | 300 | 3.96 | 6.4×10²⁰ | 1.4×10²¹ | 5.1×10⁻¹³ |
| F2-1 | 600 | 3.96 | 1.3×10²¹ | 2.5×10²¹ | 42000 |
| F2-1 | 900 | 3.96 | 1.7×10²¹ | 3.3×10²¹ | 1.9×10¹⁰ |

No mobility from the Boltzmann equation
For holes: The holes' conductivity mass is over 3 electron masses, so they would go only about an atomic spacing between collisions, and band transport doesn't describe them.
For electrons: The electrons' conductivity mass is over 3 electron masses, so they would go only about an atomic spacing between collisions, and band transport doesn't describe them.

Wall time and hardware
VASP, r²SCAN, the density and the bands at 76 k-points, with their fit; 44 atoms; 3001 s on 16 CPUs (AMD EPYC)
BoltzTraP2, four fits of the bands with their transport sums; 44 atoms; 19 s on 4 CPUs (AMD EPYC)
BoltzTraP2, one fit with the sums for the Hall factor; 44 atoms; 10 s on 16 CPUs (AMD EPYC)
